# A search for the first reaction for S2: TlPPo3

Its self-consistent runs, the preliminary ones and those for corrections included. Energies and band edges depend on the program, functional, cutoff and k-points. VASP's pressures are less well converged than its energies
| Program | Functional | Cutoff (eV) | Cell | Å³/atom | k-points | Energy (eV) | Pressure (GPa) | Largest force (eV/Å) |
| --- | --- | --- | --- | --- | --- | --- | --- | --- |
| VASP | r2scan+rvv10 (spin) | 500 | Po3 | 38.978 | 9 | −176.42415 |  | 0.1847 |
| VASP | r2scan+rvv10 | 600 | Po3 | 37.831 | 9 | −176.47221 | −0.032 | 0.0028 |
| VASP | r2scan+rvv10 | 600 | Po3 | 37.831 | 31 | −176.51426 | −0.192 | 0.0211 |
| VASP | r2scan+rvv10 (spin) | 500 | Tl8Po8 | 36.729 | 6 | −894.48234 |  | 0.0911 |
| VASP | r2scan+rvv10 | 600 | Tl8Po8 | 35.153 | 6 | −894.75648 | 0.026 | 0.0119 |
| VASP | r2scan+rvv10 | 600 | Tl8Po8 | 35.153 | 9 | −894.60685 | 0.101 | 0.0178 |
| VASP | r2scan+rvv10 | 600 | Tl8Po8 | 35.153 | 15 | −894.77607 | −0.004 | 0.0655 |
| VASP | r2scan+rvv10 | 600 | Tl8Po8 | 34.894 | 15 | −894.88982 | −0.040 | 0.0138 |
| VASP | r2scan+rvv10 (spin) | 500 | Tl32Po32 | 34.087 | 2 | −3579.14635 |  | 0.5466 |
| VASP | r2scan+rvv10 | 600 | Tl32Po32 | 34.965 | 2 | −3580.08646 | −0.010 | 0.0273 |
| VASP | r2scan+rvv10 | 600 | Tl32Po32 | 34.965 | 6 | −3579.35481 | 0.087 | 0.2055 |
| VASP | r2scan+rvv10 | 600 | Tl32Po32 | 34.965 | 11 | −3579.33018 | 0.112 | 0.1531 |
| VASP | r2scan+rvv10 (spin) | 500 | Po18Tl6 | 37.579 | 5 | −1375.94701 |  | 0.2414 |
| VASP | r2scan+rvv10 | 600 | Po18Tl6 | 36.644 | 6 | −1376.40906 | 0.008 | 0.0216 |
| VASP | r2scan+rvv10 | 600 | Po18Tl6 | 36.644 | 20 | −1375.88115 | 0.282 | 0.1108 |
| VASP | r2scan+rvv10 | 600 | Po18Tl6 | 36.923 | 20 | −1375.96107 | −0.038 | 0.0260 |
| VASP | r2scan+rvv10 (spin) | 500 | Zn4O8 | 9.665 | 8 | −91.44643 |  | 0.0824 |
| VASP | r2scan+rvv10 | 600 | Zn4O8 | 9.568 | 6 | −91.43983 | 0.097 | 0.0053 |
| VASP | r2scan+rvv10 | 600 | Zn4O8 | 9.568 | 22 | −91.43944 | 0.232 | 0.0064 |
| VASP | r2scan+rvv10 (spin) | 500 | Zn2O2 | 11.788 | 21 | −35.15906 |  | 0.0176 |
| VASP | r2scan+rvv10 | 600 | Zn2O2 | 11.757 | 10 | −35.15202 | −0.087 | 0.0009 |
| VASP | r2scan+rvv10 | 600 | Zn2O2 | 11.757 | 48 | −35.15797 | −0.015 | 0.0007 |
| VASP | r2scan+rvv10 (spin) | 500 | Zn1O1 | 11.784 | 16 | −17.56121 |  | 0.0000 |
| VASP | r2scan+rvv10 | 600 | Zn1O1 | 11.739 | 10 | −17.55696 | −0.079 | 0.0000 |
| VASP | r2scan+rvv10 | 600 | Zn1O1 | 11.739 | 35 | −17.56191 | −0.013 | 0.0000 |
| VASP | r2scan+rvv10 (spin) | 500 | Zn4O4 | 12.324 | 12 | −70.00801 |  | 0.0196 |
| VASP | r2scan+rvv10 | 600 | Zn4O4 | 12.273 | 9 | −70.00245 | −0.028 | 0.0012 |
| VASP | r2scan+rvv10 | 600 | Zn4O4 | 12.273 | 33 | −70.00913 | −0.008 | 0.0010 |
| VASP | r2scan+rvv10 (spin) | 500 | Zn8P16 | 19.686 | 6 | −217.26257 |  | 0.0672 |
| VASP | r2scan+rvv10 | 600 | Zn8P16 | 19.458 | 3 | −217.27497 | −0.062 | 0.0047 |
| VASP | r2scan+rvv10 | 600 | Zn8P16 | 19.458 | 12 | −217.32066 | −0.023 | 0.0187 |
| VASP | r2scan+rvv10 (spin) | 500 | Zn2P4O12 | 11.380 | 11 | −162.20893 |  | 0.0973 |
| VASP | r2scan+rvv10 | 600 | Zn2P4O12 | 11.183 | 8 | −162.26972 | −0.068 | 0.0242 |
| VASP | r2scan+rvv10 | 600 | Zn2P4O12 | 11.183 | 34 | −162.27001 | 0.024 | 0.0231 |
| VASP | r2scan+rvv10 (spin) | 500 | Zn8P16 | 19.686 | 6 | −217.26288 |  | 0.0686 |
| VASP | r2scan+rvv10 | 600 | Zn8P16 | 19.456 | 3 | −217.27497 | −0.054 | 0.0047 |
| VASP | r2scan+rvv10 | 600 | Zn8P16 | 19.456 | 12 | −217.32069 | −0.023 | 0.0183 |
| VASP | r2scan+rvv10 (spin) | 500 | Zn4P8Po4O28 | 13.266 | 6 | −581.07251 |  | 1.3529 |
| VASP | r2scan+rvv10 (spin) | 600 | Zn4P8Po4O28 | 13.298 | 8 | −584.07393 | 0.031 | 0.0360 |
| VASP | r2scan+rvv10 (spin) | 600 | Zn4P8Po4O28 | 13.313 | 8 | −584.07437 | −0.015 | 0.0105 |
| VASP | r2scan+rvv10 | 500 | Zn4P8Po4O28 | 13.298 | 6 | −581.50245 |  | 0.6469 |
| VASP | r2scan+rvv10 (spin) | 500 | Zn4P8Po4O28 | 13.298 | 6 | −583.98825 |  | 0.0369 |
| VASP | r2scan+rvv10 (spin) | 500 | Zn4P8Po4O28 | 13.298 | 6 | −584.01829 |  | 0.0523 |
| VASP | r2scan+rvv10 (spin) | 500 | Zn4P8Po4O28 | 13.298 | 6 | −583.99940 |  | 0.0379 |
| VASP | r2scan+rvv10 (spin) | 600 | Zn4P8Po4O28 | 13.298 | 14 | −584.10081 | 0.005 | 0.0475 |
| VASP | r2scan+rvv10 (spin) | 500 | Tl8Po20 | 39.662 | 4 | −1598.69313 |  | 0.2154 |
| VASP | r2scan+rvv10 | 600 | Tl8Po20 | 38.019 | 4 | −1599.28463 | −0.014 | 0.0174 |
| VASP | r2scan+rvv10 | 600 | Tl8Po20 | 38.052 | 4 | −1599.28556 | −0.022 | 0.0192 |
| VASP | r2scan+rvv10 | 600 | Tl8Po20 | 38.052 | 10 | −1599.32066 | −0.021 | 0.0332 |
| VASP | r2scan+rvv10 (spin) | 500 | Zn12P12O42 | 11.162 | 4 | −597.01555 |  | 0.3752 |
| VASP | r2scan+rvv10 | 600 | Zn12P12O42 | 10.908 | 4 | −597.24446 | −0.000 | 0.0108 |
| VASP | r2scan+rvv10 | 600 | Zn12P12O42 | 10.908 | 13 | −597.24634 | 0.043 | 0.0107 |
